# Phonons of Ga4Cu9 in DFT: Na3Li3In3Ga3Cu4C4

Calculated with VASP (r²SCAN+rVV10) and phonopy.

## The displacements

| Run | Atom | Displacement (Å) | Energy above the undisplaced cell (meV) | Restoring force over displacement (eV/Å²) | Electronic steps |
| --- | --- | --- | --- | --- | --- |
| 1 | Cu 1 | 0.0200 0.0000 0.0000 | 1.53 | 7.550 | 13 |
| 2 | Cu 5 | 0.0200 0.0000 0.0000 | 1.50 | 7.367 | 13 |
| 3 | Cu 9 | 0.0200 0.0000 0.0000 | 1.66 | 8.314 | 13 |
| 4 | Cu 13 | 0.0141 0.0000 0.0141 | 1.33 | 6.426 | 13 |
| 5 | Cu 19 | 0.0141 0.0000 0.0141 | 1.50 | 7.297 | 13 |
| 6 | Cu 25 | 0.0200 0.0000 0.0000 | 1.16 | 5.472 | 13 |
| 7 | Cu 25 | 0.0000 0.0200 0.0000 | 1.43 | 7.219 | 13 |
| 8 | Ga 37 | 0.0200 0.0000 0.0000 | 1.68 | 7.829 | 13 |
| 9 | Ga 41 | 0.0200 0.0000 0.0000 | 1.40 | 6.399 | 13 |
| 10 | Ga 41 | 0.0000 0.0200 0.0000 | 1.55 | 8.358 | 13 |
| 11 | Cu 1 | −0.0200 0.0000 0.0000 | 1.52 | 7.544 | 13 |
| 12 | Cu 5 | −0.0200 0.0000 0.0000 | 1.49 | 7.419 | 13 |
| 13 | Cu 9 | −0.0200 0.0000 0.0000 | 1.69 | 8.259 | 13 |
| 14 | Cu 13 | −0.0141 0.0000 −0.0141 | 1.31 | 6.376 | 13 |
| 15 | Cu 19 | −0.0141 0.0000 −0.0141 | 1.50 | 7.313 | 13 |
| 16 | Cu 25 | −0.0200 0.0000 0.0000 | 1.12 | 5.503 | 13 |
| 17 | Cu 25 | 0.0000 −0.0200 0.0000 | 1.50 | 7.204 | 13 |
| 18 | Ga 37 | −0.0200 0.0000 0.0000 | 1.52 | 7.889 | 13 |
| 19 | Ga 41 | −0.0200 0.0000 0.0000 | 1.22 | 6.267 | 13 |
| 20 | Ga 41 | 0.0000 −0.0200 0.0000 | 1.92 | 8.624 | 13 |

## The run that the report quotes

```
DAV:   7    -0.562946289425E+03   -0.28099E-03   -0.17577E-03  7792   0.407E-01    0.297E-01
DAV:   8    -0.562946449907E+03   -0.16048E-03   -0.12472E-03  9336   0.236E-01    0.148E-01
DAV:   9    -0.562946501635E+03   -0.51728E-04   -0.74487E-04 10760   0.135E-01    0.618E-02
DAV:  10    -0.562946516566E+03   -0.14931E-04   -0.11486E-04  7824   0.752E-02    0.434E-02
DAV:  11    -0.562946521178E+03   -0.46120E-05   -0.25341E-05  7920   0.250E-02    0.382E-02
DAV:  12    -0.562946516388E+03    0.47901E-05   -0.13122E-05  6720   0.308E-02    0.990E-03
DAV:  13    -0.562946515902E+03    0.48574E-06   -0.43964E-06  4496   0.157E-02
   1 F= -.56294652E+03 E0= -.56290618E+03  d E =-.806718E-01
```

```
  FREE ENERGIE OF THE ION-ELECTRON SYSTEM (eV)
  ---------------------------------------------------
  free  energy   TOTEN  =      -562.94651590 eV

  energy  without entropy=     -562.86584408  energy(sigma->0) =     -562.90617999
 POSITION                                       TOTAL-FORCE (eV/Angst)
 -----------------------------------------------------------------------------------
      7.14856      7.14856      1.46581        -0.005446     -0.039342      0.005446
      1.46581      7.14856      7.14856         0.002418     -0.001411     -0.002418
      7.14856      1.46581      7.14856        -0.001672      0.000836     -0.001631
      1.46581      1.46581      1.46581         0.001631      0.000836      0.001672
      5.21031      5.21031      3.40407         0.007661      0.002770     -0.007661
      3.40407      5.21031      5.21031        -0.000492      0.000700      0.000492
      5.21031      3.40407      5.21031         0.000426     -0.000517      0.000933
      3.40407      3.40407      3.40407        -0.000933     -0.000517     -0.000426
      2.81080      2.81080      5.80358        -0.000065      0.000269      0.000065
      5.80358      2.81080      2.81080        -0.028489     -0.038125      0.028489
      2.81080      5.80358      2.81080        -0.000121     -0.000652      0.000217
      5.80358      5.80358      5.80358        -0.000217     -0.000652      0.000121
      0.00000      0.00000      5.54902        -0.000401     -0.000795      0.000953
      3.06536      0.00000      0.00000        -0.000953     -0.000795      0.000401
      0.00000      3.06536      0.00000         0.003695     -0.002692     -0.003695
      0.00000      0.00000      3.06536         0.000039      0.000007     -0.000858
      5.54902      0.00000      0.00000         0.000858      0.000007     -0.000039
      0.00000      5.54902      0.00000        -0.013903     -0.004523      0.013903
      4.30719      4.30719      1.24481        -0.001668      0.000839     -0.000986
      7.36957      4.30719      4.30719         0.000986      0.000839      0.001668
      4.30719      7.36957      4.30719         0.000282     -0.000581     -0.000282
      4.30719      4.30719      7.36957        -0.000423      0.000207     -0.000551
      1.24481      4.30719      4.30719         0.000551      0.000207      0.000423
      4.30719      1.24481      4.30719         0.000486     -0.000205     -0.000486
      2.72903      0.25940      5.88535         0.000013      0.001939     -0.000013
      2.72903      2.72903      8.35497        -0.000544     -0.000515     -0.000902
      0.25940      2.72903      5.88535         0.000902     -0.000515      0.000544
      5.88535      0.25940      2.72903         0.000414     -0.000819     -0.000414
      5.88535      2.72903      0.25940        -0.012951     -0.020389     -0.015243
      8.35497      2.72903      2.72903         0.015243     -0.020389      0.012951
      2.72903      8.35497      2.72903        -0.000081     -0.001745     -0.000393
      2.72903      5.88535      0.25940        -0.000494     -0.000387      0.001382
      0.25940      5.88535      2.72903        -0.017089     -0.008158     -0.009950
      5.88535      8.35497      5.88535         0.000393     -0.001745      0.000081
      5.88535      5.88535      8.35497         0.009950     -0.008158      0.017089
      8.35497      5.88535      5.88535        -0.001382     -0.000387      0.000494
      1.05523      1.05523      7.55915        -0.001804     -0.002906      0.001804
      7.55915      1.05523      1.05523         0.002863     -0.009501     -0.002863
      1.05523      7.55915      1.05523        -0.004630     -0.002228     -0.000875
      7.55915      7.55915      7.55915         0.000875     -0.002228      0.004630
      6.96877      4.58279      1.64560         0.039578      0.177830     -0.039578
      6.96877      6.96877      4.01159        -0.000540     -0.004516     -0.009430
      4.60279      6.96877      1.64560         0.009430     -0.004516      0.000540
      1.64560      4.60279      6.96877         0.000967      0.005947     -0.000967
      1.64560      6.96877      4.60279         0.000469     -0.001387      0.004839
      4.01159      6.96877      6.96877        -0.004839     -0.001387     -0.000469
      6.96877      4.01159      6.96877        -0.001407     -0.004140     -0.002869
      6.96877      1.64560      4.60279        -0.001648     -0.001585      0.007902
      4.60279      1.64560      6.96877         0.004727      0.000449     -0.002371
      1.64560      4.01159      1.64560         0.002869     -0.004140      0.001407
      1.64560      1.64560      4.01159         0.002371      0.000449     -0.004727
      4.01159      1.64560      1.64560        -0.007902     -0.001585      0.001648
 -----------------------------------------------------------------------------------
    total drift:                               -0.001267      0.003283      0.001266
```

## Frequencies at the wave vectors that the supercell holds, in THz
